# A swap for F1-1: Lu6GeAu

Its self-consistent runs, the preliminary ones and those for corrections included. Energies and band edges depend on the cutoff and k-points, and different programs and functionals share no zero
| Program | Functional | Cutoff (eV) | Cell | Å³/atom | k-points | Energy (eV) | Pressure (GPa) | Largest force (eV/Å) |
| --- | --- | --- | --- | --- | --- | --- | --- | --- |
| Our DFT code | r2scan+rvv10 | 500 | Lu24Au4Ge4 | 25.677 | 6 | −423646.01611 | −0.590 | 0.0323 |
| Our DFT code | r2scan+rvv10 | 500 | Lu24Au4Ge4 | 25.456 | 16 | −423646.01067 | −0.003 | 0.0066 |
| Our DFT code | r2scan+rvv10 | 500 | Lu24Au4Ge4 | 25.456 | 30 | −423646.00811 | −0.001 | 0.0124 |
| Our DFT code | r2scan+rvv10 | 500 | Lu48Ge8Au8 | 25.456 | 8 | −847291.77205 | 0.129 | 0.0117 |
| Our DFT code | r2scan+rvv10 | 500 | Lu48Ge8Au8 | 25.456 | 8 | −847291.86145 | 0.153 | 0.0192 |
| Our DFT code | r2scan+rvv10 | 500 | Lu48Ge8Au8 | 25.456 | 10 | −847291.88826 | 0.109 | 0.0101 |
| Our DFT code | r2scan+rvv10 | 500 | Lu24Au4Ge4 | 25.456 | 48 | −423646.01275 | 0.009 | 0.0182 |
| Our DFT code | r2scan+rvv10 | 500 | Lu24Au4Ge4 | 25.456 | 20 | −423646.00899 |  |  |
| Our DFT code | r2scan+rvv10 | 500 | Lu24Au4Ge4 | 25.456 | 14 | −423646.02504 | 0.005 | 0.0170 |
| Our DFT code | r2scan+rvv10 | 500 | Lu48Ge8Au8 | 25.456 | 50 | −847291.88854 | 0.107 | 0.0135 |
| Our DFT code | r2scan+rvv10 | 500 | Lu48Ge8Au8 | 25.456 | 32 | −847291.85586 | 0.151 | 0.0224 |
| Our DFT code | r2scan+rvv10 | 500 | Lu48Ge8Au8 | 25.456 | 32 | −847291.76272 | 0.127 | 0.0167 |
| Our DFT code | r2scan+rvv10 | 500 | Lu48Au8Ge8 | 25.456 | 10 | −847292.04843 | 0.009 | 0.0069 |
| Our DFT code | r2scan+rvv10 | 500 | Lu48Au8Ge8 | 25.456 | 10 | −847289.67487 | 0.574 | 0.0160 |
| Our DFT code | r2scan+rvv10 | 500 | Lu48Au8Ge8 | 25.456 | 10 | −847289.69728 | 0.358 | 0.0124 |
| Our DFT code | r2scan+rvv10 | 500 | Lu48Au8Ge8 | 25.456 | 10 | −847289.68630 | 0.528 | 0.0068 |
| Our DFT code | r2scan+rvv10 | 500 | Lu48Au8Ge8 | 25.456 | 50 | −847289.68867 | 0.357 | 0.0186 |
| Our DFT code | r2scan+rvv10 | 500 | Lu48Au8Ge8 | 25.456 | 50 | −847289.68279 | 0.525 | 0.0102 |
| Our DFT code | r2scan+rvv10 | 500 | Lu48Au8Ge8 | 25.456 | 50 | −847289.67236 | 0.570 | 0.0170 |
| Our DFT code | r2scan+rvv10 | 500 | Lu48Au8Ge8 | 25.456 | 10 | −847292.04791 | 0.010 | 0.0189 |
